# Phonons of F3-1 in DFT: Ti6Sn2PbBr36

Calculated with VASP (r²SCAN+rVV10) and phonopy.

## The displacements

| Run | Atom | Displacement (Å) | Energy above the undisplaced cell (meV) | Restoring force over displacement (eV/Å²) | Electronic steps |
| --- | --- | --- | --- | --- | --- |
| 1 | Ti 1 | 0.0200 0.0000 −0.0000 | 3.89 | 19.143 | 12 |
| 2 | Ti 1 | 0.0002 0.0200 −0.0000 | 3.91 | 19.351 | 12 |
| 3 | Ti 1 | 0.0042 0.0048 0.0189 | 3.85 | 19.918 | 12 |
| 4 | Ti 2 | 0.0200 0.0000 −0.0000 | 3.97 | 19.027 | 12 |
| 5 | Ti 2 | 0.0002 0.0200 −0.0000 | 4.07 | 19.486 | 12 |
| 6 | Ti 2 | 0.0042 0.0048 0.0189 | 3.59 | 19.604 | 12 |
| 7 | Ti 3 | 0.0200 0.0000 −0.0000 | 3.79 | 19.952 | 14 |
| 8 | Ti 3 | 0.0002 0.0200 −0.0000 | 4.21 | 19.445 | 12 |
| 9 | Ti 3 | 0.0042 0.0048 0.0189 | 3.71 | 19.419 | 12 |
| 10 | Ti 4 | 0.0200 0.0000 −0.0000 | 4.04 | 19.067 | 13 |
| 11 | Ti 4 | 0.0002 0.0200 −0.0000 | 4.02 | 19.496 | 13 |
| 12 | Ti 4 | 0.0042 0.0048 0.0189 | 3.75 | 19.551 | 12 |
| 13 | Ti 5 | 0.0200 0.0000 −0.0000 | 4.27 | 19.013 | 13 |
| 14 | Ti 5 | 0.0002 0.0200 −0.0000 | 3.71 | 19.445 | 13 |
| 15 | Ti 5 | 0.0042 0.0048 0.0189 | 3.74 | 19.513 | 12 |
| 16 | Ti 6 | 0.0200 0.0000 −0.0000 | 3.92 | 19.952 | 13 |
| 17 | Ti 6 | 0.0002 0.0200 −0.0000 | 4.08 | 19.467 | 15 |
| 18 | Ti 6 | 0.0042 0.0048 0.0189 | 3.52 | 19.348 | 13 |
| 19 | Br 7 | 0.0200 0.0000 −0.0000 | 0.40 | 1.131 | 13 |
| 20 | Br 7 | 0.0002 0.0200 −0.0000 | 1.87 | 10.517 | 12 |
| 21 | Br 7 | 0.0042 0.0048 0.0189 | 1.67 | 7.121 | 12 |
| 22 | Br 8 | 0.0200 0.0000 −0.0000 | 0.04 | 1.108 | 12 |
| 23 | Br 8 | 0.0002 0.0200 −0.0000 | 2.07 | 10.338 | 12 |
| 24 | Br 8 | 0.0042 0.0048 0.0189 | 1.56 | 7.251 | 13 |
| 25 | Br 9 | 0.0200 0.0000 −0.0000 | 2.60 | 12.264 | 13 |
| 26 | Br 9 | 0.0002 0.0200 −0.0000 | 0.33 | 1.566 | 12 |
| 27 | Br 9 | 0.0042 0.0048 0.0189 | 0.39 | 1.510 | 12 |
| 28 | Br 10 | 0.0200 0.0000 −0.0000 | 1.10 | 5.774 | 12 |
| 29 | Br 10 | 0.0002 0.0200 −0.0000 | 0.11 | 1.149 | 12 |
| 30 | Br 10 | 0.0042 0.0048 0.0189 | 2.02 | 9.841 | 14 |
| 31 | Br 11 | 0.0200 0.0000 −0.0000 | 2.10 | 11.244 | 13 |
| 32 | Br 11 | 0.0002 0.0200 −0.0000 | 0.49 | 3.055 | 12 |
| 33 | Br 11 | 0.0042 0.0048 0.0189 | 0.36 | 2.327 | 13 |
| 34 | Br 12 | 0.0200 0.0000 −0.0000 | 0.40 | 2.306 | 12 |
| 35 | Br 12 | 0.0002 0.0200 −0.0000 | 1.77 | 8.030 | 13 |
| 36 | Br 12 | 0.0042 0.0048 0.0189 | 0.75 | 2.427 | 12 |
| 37 | Br 13 | 0.0200 0.0000 −0.0000 | 1.13 | 5.590 | 12 |
| 38 | Br 13 | 0.0002 0.0200 −0.0000 | 0.35 | 1.160 | 12 |
| 39 | Br 13 | 0.0042 0.0048 0.0189 | 1.52 | 8.631 | 12 |
| 40 | Br 14 | 0.0200 0.0000 −0.0000 | 0.55 | 2.292 | 13 |
| 41 | Br 14 | 0.0002 0.0200 −0.0000 | 0.20 | 1.507 | 13 |
| 42 | Br 14 | 0.0042 0.0048 0.0189 | 1.55 | 8.389 | 12 |
| 43 | Br 15 | 0.0200 0.0000 −0.0000 | 0.39 | 2.383 | 13 |
| 44 | Br 15 | 0.0002 0.0200 −0.0000 | 1.55 | 7.961 | 13 |
| 45 | Br 15 | 0.0042 0.0048 0.0189 | 0.49 | 2.155 | 12 |
| 46 | Br 16 | 0.0200 0.0000 −0.0000 | 0.19 | 1.077 | 12 |
| 47 | Br 16 | 0.0002 0.0200 −0.0000 | 2.09 | 10.275 | 13 |
| 48 | Br 16 | 0.0042 0.0048 0.0189 | 1.81 | 7.542 | 13 |
| 49 | Br 17 | 0.0200 0.0000 −0.0000 | 2.41 | 9.117 | 12 |
| 50 | Br 17 | 0.0002 0.0200 −0.0000 | 0.31 | 1.257 | 12 |
| 51 | Br 17 | 0.0042 0.0048 0.0189 | 0.01 | 1.092 | 13 |
| 52 | Br 18 | 0.0200 0.0000 −0.0000 | 1.36 | 5.978 | 13 |
| 53 | Br 18 | 0.0002 0.0200 −0.0000 | 1.30 | 6.163 | 12 |
| 54 | Br 18 | 0.0042 0.0048 0.0189 | 0.75 | 2.950 | 13 |
| 55 | Br 19 | 0.0200 0.0000 −0.0000 | 0.80 | 1.069 | 12 |
| 56 | Br 19 | 0.0002 0.0200 −0.0000 | 2.26 | 9.507 | 13 |
| 57 | Br 19 | 0.0042 0.0048 0.0189 | 1.41 | 6.469 | 13 |
| 58 | Br 20 | 0.0200 0.0000 −0.0000 | 0.20 | 1.197 | 13 |
| 59 | Br 20 | 0.0002 0.0200 −0.0000 | 1.90 | 10.349 | 13 |
| 60 | Br 20 | 0.0042 0.0048 0.0189 | 1.70 | 7.231 | 12 |
| 61 | Br 21 | 0.0200 0.0000 −0.0000 | 2.52 | 12.286 | 13 |
| 62 | Br 21 | 0.0002 0.0200 −0.0000 | 0.25 | 1.533 | 12 |
| 63 | Br 21 | 0.0042 0.0048 0.0189 | 0.29 | 1.431 | 13 |
| 64 | Br 22 | 0.0200 0.0000 −0.0000 | 1.45 | 5.829 | 12 |
| 65 | Br 22 | 0.0002 0.0200 −0.0000 | 0.32 | 1.141 | 12 |
| 66 | Br 22 | 0.0042 0.0048 0.0189 | 1.73 | 9.977 | 13 |
| 67 | Br 23 | 0.0200 0.0000 −0.0000 | 2.17 | 10.192 | 12 |
| 68 | Br 23 | 0.0002 0.0200 −0.0000 | 0.73 | 2.959 | 13 |
| 69 | Br 23 | 0.0042 0.0048 0.0189 | 0.52 | 2.209 | 13 |
| 70 | Br 24 | 0.0200 0.0000 −0.0000 | 0.35 | 2.406 | 12 |
| 71 | Br 24 | 0.0002 0.0200 −0.0000 | 1.57 | 7.982 | 13 |
| 72 | Br 24 | 0.0042 0.0048 0.0189 | 0.56 | 2.234 | 12 |
| 73 | Br 25 | 0.0200 0.0000 −0.0000 | 0.81 | 4.599 | 12 |
| 74 | Br 25 | 0.0002 0.0200 −0.0000 | 0.45 | 1.043 | 14 |
| 75 | Br 25 | 0.0042 0.0048 0.0189 | 0.85 | 7.161 | 12 |
| 76 | Br 26 | 0.0200 0.0000 −0.0000 | 0.38 | 2.021 | 12 |
| 77 | Br 26 | 0.0002 0.0200 −0.0000 | 0.38 | 1.329 | 13 |
| 78 | Br 26 | 0.0042 0.0048 0.0189 | 1.20 | 7.726 | 12 |
| 79 | Br 27 | 0.0200 0.0000 −0.0000 | 0.25 | 2.212 | 14 |
| 80 | Br 27 | 0.0002 0.0200 −0.0000 | 0.85 | 7.174 | 12 |
| 81 | Br 27 | 0.0042 0.0048 0.0189 | 0.44 | 2.057 | 13 |
| 82 | Br 28 | 0.0200 0.0000 −0.0000 | −0.48 | 1.117 | 12 |
| 83 | Br 28 | 0.0002 0.0200 −0.0000 | 2.29 | 9.318 | 12 |
| 84 | Br 28 | 0.0042 0.0048 0.0189 | 1.65 | 7.153 | 13 |
| 85 | Br 29 | 0.0200 0.0000 −0.0000 | 2.35 | 12.051 | 12 |
| 86 | Br 29 | 0.0002 0.0200 −0.0000 | 0.26 | 1.465 | 13 |
| 87 | Br 29 | 0.0042 0.0048 0.0189 | 0.17 | 1.483 | 13 |
| 88 | Br 30 | 0.0200 0.0000 −0.0000 | 1.35 | 6.047 | 12 |
| 89 | Br 30 | 0.0002 0.0200 −0.0000 | 1.24 | 6.156 | 14 |
| 90 | Br 30 | 0.0042 0.0048 0.0189 | 0.69 | 2.938 | 14 |
| 91 | Br 31 | 0.0200 0.0000 −0.0000 | 0.40 | 1.143 | 12 |
| 92 | Br 31 | 0.0002 0.0200 −0.0000 | 1.95 | 10.476 | 13 |
| 93 | Br 31 | 0.0042 0.0048 0.0189 | 1.61 | 6.923 | 12 |
| 94 | Br 32 | 0.0200 0.0000 −0.0000 | 0.03 | 1.139 | 13 |
| 95 | Br 32 | 0.0002 0.0200 −0.0000 | 2.03 | 10.446 | 12 |
| 96 | Br 32 | 0.0042 0.0048 0.0189 | 1.76 | 7.233 | 12 |
| 97 | Br 33 | 0.0200 0.0000 −0.0000 | 2.39 | 12.065 | 12 |
| 98 | Br 33 | 0.0002 0.0200 −0.0000 | 0.31 | 1.552 | 12 |
| 99 | Br 33 | 0.0042 0.0048 0.0189 | 0.38 | 1.519 | 12 |
| 100 | Br 34 | 0.0200 0.0000 −0.0000 | 1.50 | 6.108 | 12 |
| 101 | Br 34 | 0.0002 0.0200 −0.0000 | 0.49 | 1.189 | 12 |
| 102 | Br 34 | 0.0042 0.0048 0.0189 | 1.52 | 9.857 | 12 |
| 103 | Br 35 | 0.0200 0.0000 −0.0000 | 2.28 | 11.500 | 13 |
| 104 | Br 35 | 0.0002 0.0200 −0.0000 | 0.46 | 3.078 | 12 |
| 105 | Br 35 | 0.0042 0.0048 0.0189 | 0.42 | 2.319 | 12 |
| 106 | Br 36 | 0.0200 0.0000 −0.0000 | 0.33 | 2.293 | 13 |
| 107 | Br 36 | 0.0002 0.0200 −0.0000 | 1.78 | 8.103 | 12 |
| 108 | Br 36 | 0.0042 0.0048 0.0189 | 0.79 | 2.351 | 13 |
| 109 | Br 37 | 0.0200 0.0000 −0.0000 | 1.06 | 5.855 | 13 |
| 110 | Br 37 | 0.0002 0.0200 −0.0000 | 0.27 | 1.198 | 12 |
| 111 | Br 37 | 0.0042 0.0048 0.0189 | 1.91 | 9.737 | 12 |
| 112 | Br 38 | 0.0200 0.0000 −0.0000 | 0.57 | 2.292 | 12 |
| 113 | Br 38 | 0.0002 0.0200 −0.0000 | 0.25 | 1.478 | 12 |
| 114 | Br 38 | 0.0042 0.0048 0.0189 | 1.67 | 8.394 | 12 |
| 115 | Br 39 | 0.0200 0.0000 −0.0000 | 0.01 | 1.752 | 12 |
| 116 | Br 39 | 0.0002 0.0200 −0.0000 | −0.08 | 5.794 | 13 |
| 117 | Br 39 | 0.0042 0.0048 0.0189 | 0.48 | 1.784 | 13 |
| 118 | Br 40 | 0.0200 0.0000 −0.0000 | −0.68 | 0.849 | 13 |
| 119 | Br 40 | 0.0002 0.0200 −0.0000 | 2.36 | 7.603 | 12 |
| 120 | Br 40 | 0.0042 0.0048 0.0189 | 1.42 | 6.037 | 12 |
| 121 | Br 41 | 0.0200 0.0000 −0.0000 | 2.35 | 10.939 | 12 |
| 122 | Br 41 | 0.0002 0.0200 −0.0000 | 0.28 | 1.451 | 13 |
| 123 | Br 41 | 0.0042 0.0048 0.0189 | 0.05 | 1.525 | 12 |
| 124 | Br 42 | 0.0200 0.0000 −0.0000 | 0.26 | 5.968 | 12 |
| 125 | Br 42 | 0.0002 0.0200 −0.0000 | 0.52 | 5.485 | 13 |
| 126 | Br 42 | 0.0042 0.0048 0.0189 | 0.36 | 2.558 | 13 |
| 127 | Sn 43 | 0.0200 0.0000 −0.0000 | 3.31 | 15.690 | 12 |
| 128 | Sn 43 | 0.0002 0.0200 −0.0000 | 3.06 | 15.577 | 12 |
| 129 | Sn 43 | 0.0042 0.0048 0.0189 | 3.32 | 16.346 | 12 |
| 130 | Sn 44 | 0.0200 0.0000 −0.0000 | 3.67 | 16.272 | 14 |
| 131 | Sn 44 | 0.0002 0.0200 −0.0000 | 3.08 | 15.900 | 12 |
| 132 | Sn 44 | 0.0042 0.0048 0.0189 | 3.31 | 15.954 | 12 |
| 133 | Pb 45 | 0.0200 0.0000 −0.0000 | 2.61 | 13.155 | 12 |
| 134 | Pb 45 | 0.0002 0.0200 −0.0000 | 2.56 | 12.752 | 12 |
| 135 | Pb 45 | 0.0042 0.0048 0.0189 | 3.33 | 13.780 | 13 |
| 136 | Ti 1 | −0.0200 −0.0000 0.0000 | 3.92 | 19.939 | 12 |
| 137 | Ti 1 | −0.0002 −0.0200 0.0000 | 3.88 | 19.632 | 13 |
| 138 | Ti 1 | −0.0042 −0.0048 −0.0189 | 4.06 | 19.608 | 13 |
| 139 | Ti 2 | −0.0200 −0.0000 0.0000 | 3.81 | 19.849 | 12 |
| 140 | Ti 2 | −0.0002 −0.0200 0.0000 | 3.77 | 19.774 | 12 |
| 141 | Ti 2 | −0.0042 −0.0048 −0.0189 | 4.17 | 19.217 | 13 |
| 142 | Ti 3 | −0.0200 −0.0000 0.0000 | 4.04 | 19.171 | 12 |
| 143 | Ti 3 | −0.0002 −0.0200 0.0000 | 3.65 | 19.854 | 13 |
| 144 | Ti 3 | −0.0042 −0.0048 −0.0189 | 4.03 | 19.267 | 13 |
| 145 | Ti 4 | −0.0200 −0.0000 0.0000 | 3.75 | 19.876 | 12 |
| 146 | Ti 4 | −0.0002 −0.0200 0.0000 | 3.83 | 19.745 | 12 |
| 147 | Ti 4 | −0.0042 −0.0048 −0.0189 | 3.99 | 19.173 | 12 |
| 148 | Ti 5 | −0.0200 −0.0000 0.0000 | 3.48 | 19.790 | 13 |
| 149 | Ti 5 | −0.0002 −0.0200 0.0000 | 4.12 | 19.736 | 12 |
| 150 | Ti 5 | −0.0042 −0.0048 −0.0189 | 3.99 | 19.174 | 14 |
| 151 | Ti 6 | −0.0200 −0.0000 0.0000 | 3.91 | 19.237 | 13 |
| 152 | Ti 6 | −0.0002 −0.0200 0.0000 | 3.79 | 19.931 | 13 |
| 153 | Ti 6 | −0.0042 −0.0048 −0.0189 | 4.19 | 19.177 | 13 |
| 154 | Br 7 | −0.0200 −0.0000 0.0000 | 0.06 | 1.193 | 13 |
| 155 | Br 7 | −0.0002 −0.0200 0.0000 | 2.19 | 9.828 | 13 |
| 156 | Br 7 | −0.0042 −0.0048 −0.0189 | 1.12 | 6.814 | 12 |
| 157 | Br 8 | −0.0200 −0.0000 0.0000 | 0.42 | 1.188 | 12 |
| 158 | Br 8 | −0.0002 −0.0200 0.0000 | 1.95 | 9.724 | 13 |
| 159 | Br 8 | −0.0042 −0.0048 −0.0189 | 1.27 | 6.921 | 13 |
| 160 | Br 9 | −0.0200 −0.0000 0.0000 | 2.11 | 11.222 | 14 |
| 161 | Br 9 | −0.0002 −0.0200 0.0000 | 0.29 | 1.522 | 12 |
| 162 | Br 9 | −0.0042 −0.0048 −0.0189 | 0.20 | 1.409 | 12 |
| 163 | Br 10 | −0.0200 −0.0000 0.0000 | 1.23 | 5.897 | 14 |
| 164 | Br 10 | −0.0002 −0.0200 0.0000 | 0.36 | 1.172 | 13 |
| 165 | Br 10 | −0.0042 −0.0048 −0.0189 | 2.07 | 10.516 | 12 |
| 166 | Br 11 | −0.0200 −0.0000 0.0000 | 2.56 | 12.075 | 12 |
| 167 | Br 11 | −0.0002 −0.0200 0.0000 | 0.71 | 2.976 | 13 |
| 168 | Br 11 | −0.0042 −0.0048 −0.0189 | 0.55 | 2.248 | 13 |
| 169 | Br 12 | −0.0200 −0.0000 0.0000 | 0.52 | 2.250 | 12 |
| 170 | Br 12 | −0.0002 −0.0200 0.0000 | 1.50 | 8.362 | 13 |
| 171 | Br 12 | −0.0042 −0.0048 −0.0189 | 0.23 | 2.467 | 13 |
| 172 | Br 13 | −0.0200 −0.0000 0.0000 | 1.13 | 5.706 | 12 |
| 173 | Br 13 | −0.0002 −0.0200 0.0000 | 0.11 | 1.174 | 13 |
| 174 | Br 13 | −0.0042 −0.0048 −0.0189 | 2.04 | 9.136 | 13 |
| 175 | Br 14 | −0.0200 −0.0000 0.0000 | 0.39 | 2.401 | 13 |
| 176 | Br 14 | −0.0002 −0.0200 0.0000 | 0.42 | 1.571 | 12 |
| 177 | Br 14 | −0.0042 −0.0048 −0.0189 | 1.88 | 8.764 | 12 |
| 178 | Br 15 | −0.0200 −0.0000 0.0000 | 0.56 | 2.409 | 12 |
| 179 | Br 15 | −0.0002 −0.0200 0.0000 | 1.70 | 8.335 | 12 |
| 180 | Br 15 | −0.0042 −0.0048 −0.0189 | 0.39 | 2.231 | 12 |
| 181 | Br 16 | −0.0200 −0.0000 0.0000 | 0.25 | 1.137 | 13 |
| 182 | Br 16 | −0.0002 −0.0200 0.0000 | 1.91 | 9.725 | 13 |
| 183 | Br 16 | −0.0042 −0.0048 −0.0189 | 1.16 | 7.309 | 15 |
| 184 | Br 17 | −0.0200 −0.0000 0.0000 | 1.11 | 8.511 | 13 |
| 185 | Br 17 | −0.0002 −0.0200 0.0000 | 0.19 | 1.227 | 12 |
| 186 | Br 17 | −0.0042 −0.0048 −0.0189 | 0.42 | 1.043 | 12 |
| 187 | Br 18 | −0.0200 −0.0000 0.0000 | 1.01 | 5.881 | 13 |
| 188 | Br 18 | −0.0002 −0.0200 0.0000 | 1.21 | 6.360 | 13 |
| 189 | Br 18 | −0.0042 −0.0048 −0.0189 | 0.46 | 3.022 | 13 |
| 190 | Br 19 | −0.0200 −0.0000 0.0000 | −0.38 | 1.072 | 14 |
| 191 | Br 19 | −0.0002 −0.0200 0.0000 | 1.43 | 8.945 | 13 |
| 192 | Br 19 | −0.0042 −0.0048 −0.0189 | 1.14 | 6.299 | 13 |
| 193 | Br 20 | −0.0200 −0.0000 0.0000 | 0.27 | 1.153 | 12 |
| 194 | Br 20 | −0.0002 −0.0200 0.0000 | 2.12 | 9.749 | 12 |
| 195 | Br 20 | −0.0042 −0.0048 −0.0189 | 1.16 | 7.019 | 13 |
| 196 | Br 21 | −0.0200 −0.0000 0.0000 | 2.22 | 11.434 | 12 |
| 197 | Br 21 | −0.0002 −0.0200 0.0000 | 0.35 | 1.494 | 13 |
| 198 | Br 21 | −0.0042 −0.0048 −0.0189 | 0.27 | 1.403 | 12 |
| 199 | Br 22 | −0.0200 −0.0000 0.0000 | 0.91 | 5.987 | 12 |
| 200 | Br 22 | −0.0002 −0.0200 0.0000 | 0.15 | 1.205 | 13 |
| 201 | Br 22 | −0.0042 −0.0048 −0.0189 | 2.38 | 10.606 | 13 |
| 202 | Br 23 | −0.0200 −0.0000 0.0000 | 2.05 | 10.910 | 12 |
| 203 | Br 23 | −0.0002 −0.0200 0.0000 | 0.46 | 2.961 | 13 |
| 204 | Br 23 | −0.0042 −0.0048 −0.0189 | 0.35 | 2.187 | 13 |
| 205 | Br 24 | −0.0200 −0.0000 0.0000 | 0.62 | 2.426 | 13 |
| 206 | Br 24 | −0.0002 −0.0200 0.0000 | 1.70 | 8.374 | 13 |
| 207 | Br 24 | −0.0042 −0.0048 −0.0189 | 0.35 | 2.279 | 13 |
| 208 | Br 25 | −0.0200 −0.0000 0.0000 | 1.05 | 4.717 | 12 |
| 209 | Br 25 | −0.0002 −0.0200 0.0000 | −0.04 | 1.065 | 13 |
| 210 | Br 25 | −0.0042 −0.0048 −0.0189 | 2.10 | 7.603 | 12 |
| 211 | Br 26 | −0.0200 −0.0000 0.0000 | 0.44 | 2.026 | 12 |
| 212 | Br 26 | −0.0002 −0.0200 0.0000 | 0.16 | 1.387 | 12 |
| 213 | Br 26 | −0.0042 −0.0048 −0.0189 | 1.96 | 8.116 | 12 |
| 214 | Br 27 | −0.0200 −0.0000 0.0000 | 0.62 | 2.173 | 12 |
| 215 | Br 27 | −0.0002 −0.0200 0.0000 | 2.08 | 7.483 | 13 |
| 216 | Br 27 | −0.0042 −0.0048 −0.0189 | 0.38 | 2.072 | 13 |
| 217 | Br 28 | −0.0200 −0.0000 0.0000 | 0.94 | 1.193 | 12 |
| 218 | Br 28 | −0.0002 −0.0200 0.0000 | 1.33 | 8.787 | 13 |
| 219 | Br 28 | −0.0042 −0.0048 −0.0189 | 1.16 | 6.883 | 13 |
| 220 | Br 29 | −0.0200 −0.0000 0.0000 | 2.31 | 11.162 | 13 |
| 221 | Br 29 | −0.0002 −0.0200 0.0000 | 0.31 | 1.407 | 12 |
| 222 | Br 29 | −0.0042 −0.0048 −0.0189 | 0.42 | 1.450 | 14 |
| 223 | Br 30 | −0.0200 −0.0000 0.0000 | 1.04 | 5.875 | 13 |
| 224 | Br 30 | −0.0002 −0.0200 0.0000 | 1.26 | 6.366 | 14 |
| 225 | Br 30 | −0.0042 −0.0048 −0.0189 | 0.50 | 3.024 | 12 |
| 226 | Br 31 | −0.0200 −0.0000 0.0000 | 0.06 | 1.172 | 13 |
| 227 | Br 31 | −0.0002 −0.0200 0.0000 | 2.14 | 9.908 | 12 |
| 228 | Br 31 | −0.0042 −0.0048 −0.0189 | 1.11 | 6.700 | 12 |
| 229 | Br 32 | −0.0200 −0.0000 0.0000 | 0.41 | 1.088 | 13 |
| 230 | Br 32 | −0.0002 −0.0200 0.0000 | 2.01 | 9.764 | 15 |
| 231 | Br 32 | −0.0042 −0.0048 −0.0189 | 1.08 | 6.997 | 14 |
| 232 | Br 33 | −0.0200 −0.0000 0.0000 | 2.27 | 11.243 | 14 |
| 233 | Br 33 | −0.0002 −0.0200 0.0000 | 0.30 | 1.537 | 13 |
| 234 | Br 33 | −0.0042 −0.0048 −0.0189 | 0.21 | 1.434 | 12 |
| 235 | Br 34 | −0.0200 −0.0000 0.0000 | 0.97 | 6.303 | 12 |
| 236 | Br 34 | −0.0002 −0.0200 0.0000 | −0.01 | 1.222 | 13 |
| 237 | Br 34 | −0.0042 −0.0048 −0.0189 | 2.53 | 10.400 | 13 |
| 238 | Br 35 | −0.0200 −0.0000 0.0000 | 2.46 | 12.283 | 13 |
| 239 | Br 35 | −0.0002 −0.0200 0.0000 | 0.77 | 3.059 | 13 |
| 240 | Br 35 | −0.0042 −0.0048 −0.0189 | 0.48 | 2.258 | 14 |
| 241 | Br 36 | −0.0200 −0.0000 0.0000 | 0.56 | 2.174 | 12 |
| 242 | Br 36 | −0.0002 −0.0200 0.0000 | 1.52 | 8.448 | 13 |
| 243 | Br 36 | −0.0042 −0.0048 −0.0189 | 0.15 | 2.355 | 12 |
| 244 | Br 37 | −0.0200 −0.0000 0.0000 | 1.31 | 5.957 | 12 |
| 245 | Br 37 | −0.0002 −0.0200 0.0000 | 0.21 | 1.179 | 13 |
| 246 | Br 37 | −0.0042 −0.0048 −0.0189 | 2.09 | 10.294 | 13 |
| 247 | Br 38 | −0.0200 −0.0000 0.0000 | 0.35 | 2.331 | 12 |
| 248 | Br 38 | −0.0002 −0.0200 0.0000 | 0.35 | 1.478 | 13 |
| 249 | Br 38 | −0.0042 −0.0048 −0.0189 | 1.77 | 8.789 | 12 |
| 250 | Br 39 | −0.0200 −0.0000 0.0000 | 0.67 | 1.681 | 13 |
| 251 | Br 39 | −0.0002 −0.0200 0.0000 | 2.46 | 6.064 | 12 |
| 252 | Br 39 | −0.0042 −0.0048 −0.0189 | 0.25 | 1.861 | 13 |
| 253 | Br 40 | −0.0200 −0.0000 0.0000 | 1.03 | 0.896 | 13 |
| 254 | Br 40 | −0.0002 −0.0200 0.0000 | 0.59 | 7.181 | 13 |
| 255 | Br 40 | −0.0042 −0.0048 −0.0189 | 0.95 | 5.784 | 12 |
| 256 | Br 41 | −0.0200 −0.0000 0.0000 | 1.87 | 10.188 | 13 |
| 257 | Br 41 | −0.0002 −0.0200 0.0000 | 0.29 | 1.408 | 12 |
| 258 | Br 41 | −0.0042 −0.0048 −0.0189 | 0.55 | 1.479 | 13 |
| 259 | Br 42 | −0.0200 −0.0000 0.0000 | 2.09 | 5.752 | 12 |
| 260 | Br 42 | −0.0002 −0.0200 0.0000 | 1.69 | 5.616 | 12 |
| 261 | Br 42 | −0.0042 −0.0048 −0.0189 | 0.68 | 2.604 | 13 |
| 262 | Sn 43 | −0.0200 −0.0000 0.0000 | 3.02 | 16.003 | 13 |
| 263 | Sn 43 | −0.0002 −0.0200 0.0000 | 3.24 | 15.908 | 12 |
| 264 | Sn 43 | −0.0042 −0.0048 −0.0189 | 3.15 | 16.054 | 14 |
| 265 | Sn 44 | −0.0200 −0.0000 0.0000 | 2.70 | 15.661 | 13 |
| 266 | Sn 44 | −0.0002 −0.0200 0.0000 | 3.33 | 16.194 | 13 |
| 267 | Sn 44 | −0.0042 −0.0048 −0.0189 | 3.00 | 15.621 | 12 |
| 268 | Pb 45 | −0.0200 −0.0000 0.0000 | 2.75 | 13.655 | 13 |
| 269 | Pb 45 | −0.0002 −0.0200 0.0000 | 2.55 | 12.839 | 15 |
| 270 | Pb 45 | −0.0042 −0.0048 −0.0189 | 2.14 | 13.606 | 12 |

## The run that the report quotes

```
DAV:   8    -0.713961137780E+03    0.44802E-03   -0.62198E-04  7040   0.312E-01    0.244E-02
DAV:   9    -0.713961137463E+03    0.31672E-06   -0.22269E-04  7168   0.639E-02    0.141E-02
DAV:  10    -0.713961121080E+03    0.16383E-04   -0.23858E-05  6128   0.379E-02    0.127E-02
DAV:  11    -0.713961133851E+03   -0.12770E-04   -0.16303E-05  5144   0.172E-02    0.375E-03
DAV:  12    -0.713961132447E+03    0.14038E-05   -0.16021E-06  2880   0.164E-02    0.188E-03
DAV:  13    -0.713961129817E+03    0.26300E-05   -0.16899E-06  2960   0.135E-02    0.229E-03
DAV:  14    -0.713961130940E+03   -0.11232E-05   -0.97916E-07  2880   0.141E-02
   1 F= -.71396113E+03 E0= -.71396113E+03  d E =-.156030E-36
```

```
  FREE ENERGIE OF THE ION-ELECTRON SYSTEM (eV)
  ---------------------------------------------------
  free  energy   TOTEN  =      -713.96113094 eV

  energy  without entropy=     -713.96113094  energy(sigma->0) =     -713.96113094
 POSITION                                       TOTAL-FORCE (eV/Angst)
 -----------------------------------------------------------------------------------
      9.14161      6.73411      8.96387         0.004550     -0.002064      0.005508
      9.27108     12.64004      5.56274         0.000359     -0.007699      0.018026
      3.21754      4.35656      6.55596        -0.390397     -0.020839      0.012926
      4.73177      3.88192      1.18083        -0.014809     -0.004804      0.008978
      3.28216      9.92369      9.95869        -0.021817      0.010106      0.010151
      7.74555     13.12915     10.90687         0.005289     -0.010590      0.022036
      3.24886      2.35833      5.37212         0.010585      0.005920     -0.015795
      9.24551     10.64918      4.36440         0.009009     -0.002368     -0.009164
      7.00680      1.65275      6.32823        -0.014110     -0.001166     -0.000699
     10.68469     12.41613      7.39243         0.002789      0.005741     -0.003562
      5.34245      5.24633      6.62901         0.234356      0.092219      0.008637
      3.98350     11.67365      8.60412         0.003108     -0.008674     -0.012552
      6.26424      9.14480      6.48345         0.001397     -0.008039      0.015647
      2.45732      3.92473      8.71223         0.039342      0.018915     -0.060455
      9.87789      8.48574      7.62629         0.003380      0.001901     -0.004426
      9.09425      4.77746      7.71737         0.001252     -0.002337     -0.016379
      8.26608      1.22973      0.99209        -0.030614     -0.002912      0.018574
      6.19130      3.17405      9.89973        -0.011208     -0.001247     -0.005429
      9.32356      4.95472      0.84000        -0.029249     -0.019822      0.004501
      7.67892      5.23312     13.17375         0.001634      0.007665     -0.015261
      2.58637      4.32866      1.94260        -0.002624      0.002711     -0.000750
      6.17033      3.69106      2.99332        -0.011042     -0.004397      0.020980
      1.01324      8.03777      2.19303        -0.006218     -0.006470     -0.001396
      9.89565      2.90742      4.22891         0.006533      0.000547     -0.006814
      1.93038     11.84597      2.13923         0.005774     -0.013223      0.033805
      8.47252      6.59639      4.40389         0.001114     -0.005111      0.021402
      5.46303     11.27393      3.16876         0.010314      0.029203     -0.011707
      4.57770      7.37899      3.26888         0.036671     -0.023600     -0.014761
      6.99298      7.18433      9.72522        -0.002919      0.002540      0.007175
      1.76472      5.87200      5.53852         0.098558     -0.090017      0.057009
      7.79955     11.11992      9.74013        -0.009014      0.006719     -0.012314
      3.25438      7.92726      8.77206         0.008925      0.001268     -0.020350
     11.57857     10.39056     10.73200        -0.000156      0.000013     -0.003241
      4.74724      9.72517     11.74538        -0.014344     -0.012562      0.031654
      9.88634     14.02167     10.96963         0.001930      0.006977     -0.000160
      8.38682      8.97556     13.01687         0.006956     -0.007462     -0.015937
     10.57859      6.47279     10.76440         0.006018     -0.001383      0.002284
      7.01103     12.72704     13.07422        -0.006350      0.002380      0.002679
      3.91835      5.86662     11.86193         0.016359      0.062773     -0.024646
      3.09289     13.33713     11.97429         0.042220     -0.043048     -0.008642
      2.45037      9.95023      5.40953        -0.008696      0.001290      0.014977
      7.62139      8.62498      1.09391         0.045592      0.029337     -0.009485
      4.71281      9.42886      4.60797        -0.013272      0.006119     -0.005215
      9.21157      7.05401      2.10701        -0.019032      0.006554     -0.004706
      0.18505      0.64174      0.21253         0.001858     -0.001067     -0.033101
 -----------------------------------------------------------------------------------
    total drift:                                0.001088      0.001122     -0.000712
```

## Frequencies at the wave vectors that the supercell holds, in THz
